# A search for the whole electrode reaction for S10: K4TaNbVSbO12

Its self-consistent runs, the preliminary ones and those for corrections included. Energies and band edges depend on the cutoff and k-points, and different programs and functionals share no zero
| Program | Functional | Cutoff (eV) | Cell | Å³/atom | k-points | Energy (eV) | Pressure (GPa) | Largest force (eV/Å) |
| --- | --- | --- | --- | --- | --- | --- | --- | --- |
| VASP | r2scan+rvv10 (spin) | 500 | K1Nb1O3 | 13.095 | 16 | −65.56003 |  | 0.2388 |
| VASP | r2scan+rvv10 | 600 | K1Nb1O3 | 12.877 | 12 | −65.57891 | 0.092 | 0.0191 |
| VASP | r2scan+rvv10 | 600 | K1Nb1O3 | 12.877 | 58 | −65.58123 | 0.086 | 0.0523 |
| VASP | r2scan+rvv10 (spin) | 500 | K12Sb12O36 | 14.912 | 4 | −719.39823 |  | 0.0498 |
| VASP | r2scan+rvv10 | 600 | K12Sb12O36 | 14.711 | 2 | −719.47363 | 0.028 | 0.0073 |
| VASP | r2scan+rvv10 | 600 | K12Sb12O36 | 14.711 | 6 | −719.48743 | −0.072 | 0.0044 |
| VASP | r2scan+rvv10 (spin) | 500 | K1Ta1O3 | 12.738 | 10 | −91.10489 |  | 0.0000 |
| VASP | r2scan+rvv10 | 600 | K1Ta1O3 | 12.627 | 8 | −91.10720 | 0.061 | 0.0000 |
| VASP | r2scan+rvv10 | 600 | K1Ta1O3 | 12.627 | 28 | −91.11709 | 0.030 | 0.0000 |
| VASP | r2scan+rvv10 (spin) | 500 | K4V4O12 | 15.663 | 8 | −216.45927 |  | 0.6091 |
| VASP | r2scan+rvv10 | 600 | K4V4O12 | 15.178 | 6 | −216.59901 | −0.028 | 0.0071 |
| VASP | r2scan+rvv10 | 600 | K4V4O12 | 15.178 | 22 | −216.59819 | −0.026 | 0.0101 |
| VASP | r2scan+rvv10 (spin) | 500 | Li2O1 | 7.961 | 16 | −19.90133 |  | 0.0000 |
| VASP | r2scan+rvv10 | 600 | Li2O1 | 7.968 | 10 | −19.90801 | 0.002 | 0.0000 |
| VASP | r2scan+rvv10 | 600 | Li2O1 | 7.968 | 35 | −19.90823 | 0.003 | 0.0000 |
| VASP | r2scan+rvv10 (spin) | 500 | Li6Sb2 | 19.622 | 8 | −80.78822 |  | 0.0083 |
| VASP | r2scan+rvv10 | 600 | Li6Sb2 | 19.623 | 8 | −80.82006 | 0.003 | 0.0025 |
| VASP | r2scan+rvv10 | 600 | Li6Sb2 | 19.623 | 24 | −80.86803 | −0.197 | 0.0038 |
| VASP | r2scan+rvv10 (spin) | 500 | Ta3Nb13 | 18.201 | 8 | −489.02078 |  | 0.1982 |
| VASP | r2scan+rvv10 | 600 | Ta3Nb13 | 17.895 | 12 | −489.72935 | −0.051 | 0.0108 |
| VASP | r2scan+rvv10 (spin) | 500 | Ta3Nb13 | 17.895 | 24 | −488.94438 |  | 0.0301 |
| VASP | r2scan+rvv10 | 500 | Ta3Nb13 | 17.895 | 24 | −488.94438 |  | 0.0290 |
| VASP | r2scan+rvv10 | 600 | Ta3Nb13 | 17.895 | 34 | −489.20437 | 0.449 | 0.0362 |
| VASP | r2scan+rvv10 (spin) | 500 | Ta4Nb6 | 18.200 | 13 | −358.33100 |  | 0.1166 |
| VASP | r2scan+rvv10 | 600 | Ta4Nb6 | 17.813 | 18 | −358.65552 | 0.057 | 0.0107 |
| VASP | r2scan+rvv10 (spin) | 500 | Ta4Nb6 | 17.813 | 44 | −358.34426 |  | 0.1202 |
| VASP | r2scan+rvv10 | 500 | Ta4Nb6 | 17.813 | 44 | −358.34426 |  | 0.1204 |
| VASP | r2scan+rvv10 | 600 | Ta4Nb6 | 17.813 | 80 | −358.48276 | 0.919 | 0.0877 |
| VASP | r2scan+rvv10 | 600 | Ta4Nb6 | 17.905 | 80 | −358.49846 | −0.091 | 0.0082 |
| VASP | r2scan+rvv10 (spin) | 500 | Ta2V4 | 14.876 | 8 | −165.28642 |  | 0.0000 |
| VASP | r2scan+rvv10 (spin) | 600 | Ta2V4 | 14.814 | 10 | −165.38000 | 0.073 | 0.0000 |
| VASP | r2scan+rvv10 (spin) | 600 | Ta2V4 | 14.820 | 10 | −165.37960 | −0.022 | 0.0000 |
| VASP | r2scan+rvv10 | 500 | Ta2V4 | 14.814 | 20 | −165.30993 |  | 0.0000 |
| VASP | r2scan+rvv10 (spin) | 500 | Ta2V4 | 14.814 | 20 | −165.30998 |  | 0.0000 |
| VASP | r2scan+rvv10 (spin) | 500 | Ta2V4 | 14.814 | 20 | −165.31020 |  | 0.0000 |
| VASP | r2scan+rvv10 (spin) | 500 | Ta2V4 | 14.814 | 40 | −165.30983 |  | 0.0000 |
| VASP | r2scan+rvv10 (spin) | 500 | Ta4V8 | 14.814 | 32 | −330.61939 |  | 0.0020 |
| VASP | r2scan+rvv10 (spin) | 500 | Ta2V4 | 14.814 | 22 | −165.30974 |  | 0.0000 |
| VASP | r2scan+rvv10 (spin) | 500 | Ta2V4 | 14.814 | 22 | −165.30983 |  | 0.0000 |
| VASP | r2scan+rvv10 (spin) | 600 | Ta2V4 | 14.814 | 29 | −165.37267 | −0.095 | 0.0000 |
| VASP | r2scan+rvv10 (spin) | 500 | K1 | 78.046 | 8 | −8.09404 |  | 0.0000 |
| VASP | r2scan+rvv10 (spin) | 600 | K1 | 74.978 | 16 | −8.14688 | 0.006 | 0.0000 |
| VASP | r2scan+rvv10 (spin) | 600 | K1 | 75.105 | 16 | −8.14689 | 0.002 | 0.0000 |
| VASP | r2scan+rvv10 | 600 | K1 | 74.978 | 56 | −8.15328 | −0.002 | 0.0000 |
| VASP | r2scan+rvv10 (spin) | 500 | Nb1 | 18.258 | 20 | −25.89155 |  | 0.0000 |
| VASP | r2scan+rvv10 (spin) | 600 | Nb1 | 17.952 | 47 | −25.90174 | −0.086 | 0.0000 |
| VASP | r2scan+rvv10 (spin) | 600 | Nb1 | 17.952 | 47 | −25.90174 | −0.083 | 0.0000 |
| VASP | r2scan+rvv10 (spin) | 500 | Nb1 | 17.952 | 84 | −25.91662 |  | 0.0000 |
| VASP | r2scan+rvv10 | 500 | Nb1 | 17.952 | 84 | −25.91662 |  | 0.0000 |
| VASP | r2scan+rvv10 | 600 | Nb1 | 17.952 | 220 | −25.92789 | −0.417 | 0.0000 |
| VASP | r2scan+rvv10 (spin) | 500 | Li16O8 | 7.962 | 12 | −159.20865 |  | 0.0279 |
| VASP | r2scan+rvv10 | 600 | Li16O8 | 7.965 | 8 | −159.26018 | −0.021 | 0.0316 |
| VASP | r2scan+rvv10 | 600 | Li16O8 | 7.965 | 27 | −159.26097 | −0.023 | 0.0314 |
| VASP | r2scan+rvv10 (spin) | 500 | Ta1Nb10 | 18.239 | 9 | −309.77153 |  | 0.0771 |
| VASP | r2scan+rvv10 | 600 | Ta1Nb10 | 17.905 | 20 | −310.05270 | 0.014 | 0.0047 |
| VASP | r2scan+rvv10 (spin) | 500 | Ta1Nb10 | 17.905 | 43 | −309.81942 |  | 0.0309 |
| VASP | r2scan+rvv10 | 500 | Ta1Nb10 | 17.905 | 43 | −309.81941 |  | 0.0282 |
| VASP | r2scan+rvv10 | 600 | Ta1Nb10 | 17.905 | 69 | −309.99301 | 0.088 | 0.0308 |
| VASP | r2scan+rvv10 (spin) | 500 | Nb1Ta2 | 18.214 | 19 | −127.36848 |  | 0.0071 |
| VASP | r2scan+rvv10 | 600 | Nb1Ta2 | 17.855 | 27 | −127.37580 | −0.091 | 0.0052 |
| VASP | r2scan+rvv10 (spin) | 500 | Nb1Ta2 | 17.855 | 64 | −127.34321 |  | 0.0621 |
| VASP | r2scan+rvv10 | 500 | Nb1Ta2 | 17.855 | 64 | −127.34321 |  | 0.0618 |
| VASP | r2scan+rvv10 | 600 | Nb1Ta2 | 17.855 | 255 | −127.37674 | 0.386 | 0.1069 |
| VASP | r2scan+rvv10 | 600 | Nb1Ta2 | 17.896 | 255 | −127.38081 | −0.070 | 0.0041 |
| VASP | r2scan+rvv10 (spin) | 500 | K2Li4Sb2 | 27.147 | 10 | −88.68392 |  | 0.0450 |
| VASP | r2scan+rvv10 | 600 | K2Li4Sb2 | 27.026 | 9 | −88.70188 | −0.004 | 0.0081 |
| VASP | r2scan+rvv10 | 600 | K2Li4Sb2 | 27.026 | 30 | −88.71445 | −0.027 | 0.0270 |
| VASP | r2scan+rvv10 (spin) | 500 | Nb1V4Ta1 | 14.980 | 8 | −140.25991 |  | 0.0267 |
| VASP | r2scan+rvv10 (spin) | 600 | Nb1V4Ta1 | 14.895 | 10 | −140.36988 | 0.077 | 0.0034 |
| VASP | r2scan+rvv10 | 500 | Nb1V4Ta1 | 14.895 | 20 | −140.29079 |  | 0.0069 |
| VASP | r2scan+rvv10 (spin) | 500 | Nb1V4Ta1 | 14.895 | 20 | −140.29088 |  | 0.0043 |
| VASP | r2scan+rvv10 (spin) | 500 | Nb1V4Ta1 | 14.895 | 20 | −140.29102 |  | 0.0044 |
| VASP | r2scan+rvv10 (spin) | 500 | Nb1V4Ta1 | 14.895 | 40 | −140.28997 |  | 0.0046 |
| VASP | r2scan+rvv10 (spin) | 500 | Nb2V8Ta2 | 14.895 | 32 | −280.57682 |  | 0.0115 |
| VASP | r2scan+rvv10 (spin) | 500 | Nb1V4Ta1 | 14.895 | 22 | −140.28887 |  | 0.0060 |
| VASP | r2scan+rvv10 (spin) | 500 | Nb1V4Ta1 | 14.895 | 22 | −140.28959 |  | 0.0059 |
| VASP | r2scan+rvv10 (spin) | 600 | Nb1V4Ta1 | 14.895 | 29 | −140.35342 | −0.015 | 0.0042 |
